# Inelastic neutron scattering: NaB4SbF16, polymorph S870

The nominal charges in NaB4SbF16 are Na +1, B +3, Sb +3 and F -1.

Inelastic neutron scattering of polymorph S870: peaks of a powder's coherent one-phonon spectrum at 20 K, from the learned potential's phonons, averaged over Q from 2 to 10 1/Å
A peak is a bin, 1.30 meV wide, that stands over three combined standard errors above the dip between it and any higher one. The search starts after the first bin that lies wholly above 0.1 THz, and at most the ten highest are listed.
| Energy (meV) | THz | S (fm² per meV and atom) | Standard error of S over ten batches of directions |
| --- | --- | --- | --- |
| 7.1 | 1.73 | 0.3731 | ±0.0048 |
| 14.9 | 3.61 | 0.1778 | ±0.0016 |
| 18.8 | 4.55 | 0.0822 | ±0.0013 |
| 24.0 | 5.81 | 0.0321 | ±0.0005 |
| 43.5 | 10.51 | 0.0182 | ±0.0005 |
| 47.4 | 11.46 | 0.0242 | ±0.0004 |
| 59.1 | 14.28 | 0.0602 | ±0.0005 |
| 65.6 | 15.85 | 0.0316 | ±0.0005 |
| 68.1 | 16.48 | 0.0209 | ±0.0003 |
| 81.1 | 19.62 | 0.0195 | ±0.0004 |

Limits and warnings
The bars cover the sampling alone. Incoherent scattering, absorption, scattering by several phonons and the modes' widths are left out, as is which Q and E an instrument can reach.
For these phonons DFT's structure of S870 was relaxed afresh in the learned potential, which changed it by 5.3% in volume and up to 0.14 Å in an atom's place. The phonons are those of the result, which can differ from the search's structure too.
With the force constants interpolated between the supercell's own wave vectors, S870 has imaginary modes down to 0.65i THz, which are left out of any sum that meets them. At q = (−1/2, 0, −1/2) in the conventional cell's reciprocal axes, interpolation gives 0.42i THz, and a supercell that holds that wave vector gives 0.41i THz. So the structure may distort when cold, and values that hang on the lowest modes are unsure.
In S870 43% of the rms force at 100 K isn't harmonic, so its values at that temperature and above are rough.
No separate long-range electric term is added to the phonons, so the splitting of longitudinal from transverse optical modes is missing at Γ and rough near it.
Neutrons are strongly absorbed by natural B, and that absorption is left out.

Wall time and hardware
The phonons, the pair distributions and the neutron spectra together, in the learned potential, for S870 (22 atoms in the cell): 35 s on one H100 and 20 CPU cores, both shared with up to five other calculations.
